# Inelastic neutron scattering: TiMn2Se4O2, polymorph S9

The nominal charges in TiMn2Se4O2 are Ti +4, Mn +4, Se -2 and O -2.

Inelastic neutron scattering of polymorph S9: peaks of a powder's coherent one-phonon spectrum at 20 K, from the learned potential's phonons, averaged over Q from 2 to 10 1/Å
A peak is a bin, 1.15 meV wide, that stands over three combined standard errors above the dip between it and any higher one. The search starts after the first bin that lies wholly above 0.1 THz, and at most the ten highest are listed.
| Energy (meV) | THz | S (fm² per meV and atom) | Standard error of S over ten batches of directions |
| --- | --- | --- | --- |
| 5.2 | 1.25 | 0.1884 | ±0.0033 |
| 8.6 | 2.09 | 0.1901 | ±0.0030 |
| 22.4 | 5.43 | 0.0752 | ±0.0009 |
| 24.7 | 5.98 | 0.0566 | ±0.0010 |
| 29.4 | 7.10 | 0.0398 | ±0.0009 |
| 34.0 | 8.21 | 0.0745 | ±0.0011 |
| 39.7 | 9.60 | 0.0231 | ±0.0006 |
| 50.1 | 12.11 | 0.0235 | ±0.0008 |
| 75.4 | 18.23 | 0.0206 | ±0.0006 |
| 86.9 | 21.01 | 0.0198 | ±0.0004 |

Limits and warnings
The bars cover the sampling alone. Incoherent scattering, absorption, scattering by several phonons and the modes' widths are left out, as is which Q and E an instrument can reach.
For Mn in S9 45% of the rms force isn't harmonic at 600 K, so that element's motion is rough from there.
No separate long-range electric term is added to the phonons, so the splitting of longitudinal from transverse optical modes is missing at Γ and rough near it.
The potential has no spins, and magnetic scattering is left out.

Wall time and hardware
The phonons, the pair distributions and the neutron spectra together, in the learned potential, for S9 (36 atoms in the cell): 44 s on one H100 and 20 CPU cores, both shared with up to five other calculations.
